# Thermal expansion and heat capacity: KRbTa3AuO9, polymorph S91

The nominal charges in KRbTa3AuO9 are K +1, Rb +1, Ta +5, Au +1 and O -2.

Thermal expansion and heat capacity of polymorph S91, from harmonic phonons in the learned potential
| At 300 K | Value | Error bar | The bar covers |
| --- | --- | --- | --- |
| Volume expansion, first order (10⁻⁶/K) | 17.4 | ±2.4 | supercell, mesh and strain; the two theories |
| Volume expansion, quasi-harmonic over volume (10⁻⁶/K) | 19.8 | ±2.5 | the two theories; the fit's range |
| Grüneisen parameter, αBV/Cv | 0.71 | ±0.10 | supercell, mesh and strain; the two theories |
| Cp (J/(K mol of atoms)) | 19.65 | ±0.01 | supercell, mesh and strain; the expansion's bar |
| Vibrational entropy (J/(K mol of atoms)) | 24.29 | ±0.01 | supercell, mesh and strain |
| Static bulk modulus (GPa) | 84.9 | ±0.1 | supercell, mesh and strain |
| Bulk modulus, quasi-harmonic over volume (GPa) | 78.6 | ±1.4 | the fit's range |
| Cp (J/(g K)) | 0.292 | ±0.001 | supercell, mesh and strain; the expansion's bar |
| Debye temperature of the hot limit, from the mean square frequency (K) | 767 | not calculated | nothing |

Linear expansion of S91 at 300 K, to first order (10⁻⁶/K)
| Run | Along a | Along b | Along c | Least principal value | Middle | Greatest |
| --- | --- | --- | --- | --- | --- | --- |
| Main | 2.6 | 19.8 | 4.5 | −5.9 | 0.7 | 22.7 |
| Repeated with other settings | 2.5 | 19.0 | 5.1 | −5.7 | 0.8 | 22.1 |

Against temperature
| T (K) | Volume expansion, first order (10⁻⁶/K) | Volume expansion, quasi-harmonic over volume (10⁻⁶/K) | Cp, first order (J/(g K)) | Bulk modulus, quasi-harmonic over volume (GPa) |
| --- | --- | --- | --- | --- |
| 100 | 9.4 | 10.2 | 0.151 | 82.3 |
| 200 | 14.6 | 16.1 | 0.243 | 80.5 |
| 300 | 17.4 | 19.8 | 0.292 | 78.6 |
| 400 | 19.0 | 22.4 | 0.320 | 76.6 |
| 600 | 20.5 | 26.3 | 0.348 | 72.4 |
| 900 | 21.3 | 31.7 | 0.364 | 65.7 |

Sources of the error bar on the first-order volume expansion of S91, added in quadrature
| Source | Arithmetic | Change (10⁻⁶/K) |
| --- | --- | --- |
| supercell, mesh and strain | 17.20 − 17.43 | −0.23 |
| the two theories | 19.79 − 17.43 | 2.36 |

Limits and warnings
No bar covers anharmonicity beyond the quasi-harmonic level or the functional's error.
No separate long-range electric term is added to the phonons, so the splitting of longitudinal from transverse optical modes is missing at Γ and rough near it.
Values above room temperature assume that the phase survives.

Wall time and hardware
The relaxation and the phonons at rest, under strain and at each volume, with their tests, in the learned potential, for S91 (60 atoms in the cell): 293 s on one H100 and 20 CPU cores, both shared with up to five other calculations.
